# Phonons of AgAu in DFT: Na4Tl2Zn12Ag3Hg3Au36

Calculated with VASP (r²SCAN+rVV10) and phonopy.

## The displacements

| Run | Atom | Displacement (Å) | Energy above the undisplaced cell (meV) | Restoring force over displacement (eV/Å²) | Electronic steps |
| --- | --- | --- | --- | --- | --- |
| 1 | Ag 1 | −0.0058 −0.0173 −0.0081 | 1.13 | 5.656 | 10 |
| 2 | Ag 1 | −0.0173 0.0058 0.0081 | 1.17 | 5.686 | 10 |
| 3 | Ag 1 | 0.0056 0.0111 −0.0157 | 1.19 | 5.913 | 10 |
| 4 | Au 27 | −0.0058 −0.0173 −0.0081 | 1.29 | 6.342 | 10 |
| 5 | Au 27 | −0.0173 0.0058 0.0081 | 1.29 | 6.348 | 10 |
| 6 | Au 27 | 0.0056 0.0111 −0.0157 | 1.26 | 6.247 | 10 |
| 7 | Ag 1 | 0.0058 0.0173 0.0081 | 1.14 | 5.644 | 10 |
| 8 | Ag 1 | 0.0173 −0.0058 −0.0081 | 1.14 | 5.708 | 10 |
| 9 | Ag 1 | −0.0056 −0.0111 0.0157 | 1.20 | 5.922 | 10 |
| 10 | Au 27 | 0.0058 0.0173 0.0081 | 1.28 | 6.370 | 10 |
| 11 | Au 27 | 0.0173 −0.0058 −0.0081 | 1.28 | 6.334 | 10 |
| 12 | Au 27 | −0.0056 −0.0111 0.0157 | 1.26 | 6.240 | 10 |

## The run that the report quotes

```
DAV:   4    -0.177729191733E+04    0.33122E-01   -0.20568E-01 25584   0.265E+00    0.416E-01
DAV:   5    -0.177729305168E+04   -0.11344E-02   -0.16266E-02 25904   0.836E-01    0.156E-01
DAV:   6    -0.177729343708E+04   -0.38539E-03   -0.15789E-03 29288   0.169E-01    0.740E-02
DAV:   7    -0.177729357065E+04   -0.13357E-03   -0.18469E-04 28632   0.609E-02    0.119E-02
DAV:   8    -0.177729358167E+04   -0.11023E-04   -0.10698E-05 16736   0.205E-02    0.625E-03
DAV:   9    -0.177729357994E+04    0.17336E-05   -0.23343E-06  9088   0.968E-03    0.249E-03
DAV:  10    -0.177729357978E+04    0.15990E-06   -0.11674E-06  8984   0.644E-03
   1 F= -.17772936E+04 E0= -.17772605E+04  d E =-.661992E-01
```

```
  FREE ENERGIE OF THE ION-ELECTRON SYSTEM (eV)
  ---------------------------------------------------
  free  energy   TOTEN  =     -1777.29357978 eV

  energy  without entropy=    -1777.22738062  energy(sigma->0) =    -1777.26048020
 POSITION                                       TOTAL-FORCE (eV/Angst)
 -----------------------------------------------------------------------------------
     -8.69339      0.00000     -6.10764         0.007289      0.002516     -0.011243
     -5.79560      0.00000     -6.10764        -0.003144     -0.003148     -0.001680
     -2.89780      0.00000     -6.10764        -0.000004      0.002001      0.000235
      0.00000      0.00000     -6.10764         0.001337      0.000125      0.000723
     -5.79560      2.89780     -2.03588         0.000063      0.000118     -0.000086
     -0.00000      0.00000    -10.17941        -0.014228      0.007282      0.015530
     -5.79560      2.89780     -6.10764         0.017325      0.013846      0.024785
     -2.89780      2.89780     -6.10764         0.001494     -0.000391     -0.000180
      0.00000      2.89780     -6.10764        -0.000835      0.000132      0.000118
     -5.79560      5.79560     -2.03588         0.000072      0.002298      0.000002
     -2.89780     -2.89780     -2.03588        -0.000135      0.000718      0.000764
     -8.69339     -0.00000      2.03588         0.001386      0.001366      0.000805
     -2.89780      5.79560     -6.10764        -0.001088      0.000114     -0.000042
     -0.00000      5.79560     -6.10764        -0.000063     -0.000526     -0.000667
     -2.89780     -0.00000     -2.03588         0.001116      0.000311     -0.000027
      0.00000     -0.00000     -2.03588         0.014891      0.014086      0.023751
     -8.69339     -5.79560     -2.03588        -0.012552      0.007606      0.015621
     -5.79560     -5.79560     -2.03588         0.000604      0.000492      0.000550
     -2.89780      2.89780     -2.03588        -0.001016      0.000233     -0.000675
     -2.89780     -5.79560     -6.10764        -0.002363     -0.005100     -0.002050
     -8.69339     -2.89780     -2.03588         0.006639      0.003141     -0.011300
     -5.79560     -2.89780     -2.03588        -0.001057      0.000702      0.000279
     -5.79560     -2.89780     -6.10764         0.001466      0.000530      0.000668
     -2.89780     -2.89780     -6.10764         0.000033      0.000340     -0.000123
     -8.69339     -0.00000     -2.03588        -0.001271      0.000328     -0.000965
     -5.79560     -0.00000     -2.03588        -0.000167     -0.001841     -0.000435
    -10.13651     -4.32936      0.00812        -0.036403     -0.111348     -0.050107
     -4.34670      1.44890     -8.14353         0.010924     -0.001934     -0.001596
     -1.44890      1.44890     -8.14353        -0.000706     -0.000811     -0.000068
     -7.24450      4.34670     -4.07176         0.000079      0.000332      0.000175
     -4.34670      4.34670     -4.07176        -0.000366     -0.002674     -0.001303
     -1.44890     -4.34670     -4.07176        -0.001061      0.035873     -0.001582
     -7.24449     -1.44890      0.00000         0.003917      0.003400     -0.000495
     -4.34670     -1.44890     -0.00000         0.000026     -0.000371      0.000856
      1.44890      4.34670     -8.14353         0.003079      0.003435     -0.000294
     -4.34670      7.24450     -4.07176        -0.000672      0.032367     -0.001130
     -1.44890     -1.44890     -4.07176        -0.000172     -0.003121     -0.001040
     -7.24450      1.44890      0.00000        -0.000582      0.000670      0.001122
     -4.34670      1.44890     -0.00000        -0.000787     -0.000397      0.000186
     -4.34670     -7.24450     -4.07176         0.011540     -0.001719     -0.001831
     -1.44890      1.44890     -4.07176         0.000549     -0.000862      0.000304
     -7.24450      4.34670      0.00000        -0.000433     -0.000621      0.001237
     -7.24450     -4.34670     -4.07176         0.000199     -0.000485      0.000242
     -4.34670     -4.34670     -4.07176        -0.002360      0.000904     -0.000151
     -1.44890      4.34670     -4.07176        -0.000340      0.000891      0.000038
     -1.44890     -4.34670     -8.14353         0.000057     -0.000150      0.000760
     -7.24449     -1.44890     -4.07176        -0.000003     -0.000002      0.000074
     -4.34670     -1.44890     -4.07176        -0.000296      0.000381     -0.000659
     -4.34670     -1.44890     -8.14353        -0.001736      0.000585     -0.000763
     -1.44890     -1.44890     -8.14353        -0.000194     -0.000182     -0.000095
     -7.24449      1.44890     -4.07176        -0.000536     -0.000370      0.001318
     -4.34670      1.44890     -4.07176         0.000483     -0.001067      0.000449
 -----------------------------------------------------------------------------------
    total drift:                               -0.000039     -0.000238     -0.000234
```

## Frequencies at the wave vectors that the supercell holds, in THz

(−0.154, −0.192, −0.269): 1.27 1.75 2.41 3.27 3.53 4.48

(−0.077, 0.154, −0.385): 1.37 1.75 2.27 2.76 3.51 4.41

(−0.231, −0.038, 0.346): 1.40 1.67 2.41 2.66 3.86 4.55

(0.308, −0.115, 0.038): 1.54 1.94 2.68 3.30 4.05 4.18

(−0.077, −0.346, 0.115): 1.60 2.01 2.61 3.29 4.03 4.42

(−0.154, 0.308, 0.231): 1.76 1.90 2.50 3.31 4.07 4.45

(0.000, −0.500, 0.500): 1.97 1.98 2.01 2.29 4.93 5.04

(0.462, 0.077, 0.308): 1.98 2.14 2.28 2.59 4.67 4.87

(0.385, 0.231, −0.077): 2.18 2.39 2.71 3.70 4.08 4.50

(−0.385, 0.269, −0.423): 2.21 2.37 2.79 3.62 4.38 4.51

(0.308, 0.385, −0.462): 2.26 2.48 2.98 3.82 4.29 4.43

(−0.231, 0.462, −0.154): 2.30 2.51 2.62 3.47 4.27 4.66

(0.462, −0.423, −0.192): 2.57 2.89 2.91 3.52 4.66 4.70
